# Self-consistent phonons for F1-1: BaMgZnCd2O5

Its self-consistent runs, the preliminary ones and those for corrections included. Energies and band edges depend on the cutoff and k-points, and different programs and functionals share no zero. A gap that is reported also takes in k-points off these meshes
| Program | Functional | Cutoff (eV) | Cell | Å³/atom | k-points | Energy (eV) | Band edges on its mesh (eV) | Pressure (GPa) | Largest force (eV/Å) |
| --- | --- | --- | --- | --- | --- | --- | --- | --- | --- |
| Our DFT code | r2scan+rvv10 | 500 | Ba2Mg2Cd4Zn2O10 | 13.489 | 24 | −61187.29159 | 9.8094 10.9290 | −0.042 | 0.0826 |
| Our DFT code | r2scan+rvv10 | 500 | Ba2Mg2Cd4Zn2O10 | 13.478 | 24 | −61187.29322 | 9.8221 10.9363 | −0.000 | 0.0001 |
| Our DFT code | r2scan+rvv10 | 500 | Ba2Mg2Cd4Zn2O10 | 13.478 | 68 | −61187.29347 | 9.8347 10.9363 | 0.000 | 0.0003 |
| Our DFT code | r2scan+rvv10 | 500 | Ba2Mg2Cd4Zn2O10 | 13.478 | 28 | −61187.29344 | 9.8691 11.1116 | 0.000 | 0.0002 |
| Our DFT code | r2scan+rvv10 | 500 | Ba12Mg12Cd24Zn12O60 | 13.679 | 5 | −367117.83150 | 9.6931 10.7700 | −0.422 | 2.8231 |
| Our DFT code | r2scan+rvv10 | 500 | Ba12Mg12Cd24Zn12O60 | 13.679 | 5 | −367118.21378 | 9.7103 10.8203 | −0.667 | 2.0336 |
| Our DFT code | r2scan+rvv10 | 500 | Ba12Mg12Cd24Zn12O60 | 13.679 | 5 | −367117.82781 | 9.9667 10.9396 | −0.209 | 3.9609 |
| Our DFT code | r2scan+rvv10 | 500 | Ba12Mg12Cd24Zn12O60 | 13.679 | 5 | −367119.02435 | 9.6961 10.8352 | −0.629 | 1.6570 |
| Our DFT code | r2scan+rvv10 | 500 | Ba12Mg12Cd24Zn12O60 | 13.679 | 5 | −367117.72785 | 9.7018 10.7758 | −0.590 | 2.3162 |
| Our DFT code | r2scan+rvv10 | 500 | Ba12Mg12Cd24Zn12O60 | 13.679 | 5 | −367117.57903 | 9.7287 10.7715 | −0.389 | 2.4910 |
| Our DFT code | r2scan+rvv10 | 500 | Ba12Mg12Cd24Zn12O60 | 13.679 | 5 | −367117.57482 | 9.8845 10.9035 | −0.419 | 2.8386 |
| Our DFT code | r2scan+rvv10 | 500 | Ba12Mg12Cd24Zn12O60 | 13.679 | 5 | −367117.51065 | 9.7709 10.8180 | −0.092 | 1.9449 |
| Our DFT code | r2scan+rvv10 | 500 | Ba12Mg12Cd24Zn12O60 | 13.679 | 5 | −367117.65048 | 9.7514 10.8912 | −0.332 | 2.6950 |
| Our DFT code | r2scan+rvv10 | 500 | Ba12Mg12Cd24Zn12O60 | 13.679 | 5 | −367117.88851 | 9.7369 10.9079 | −0.284 | 2.2421 |
| Our DFT code | r2scan+rvv10 | 500 | Ba12Mg12Cd24Zn12O60 | 13.679 | 5 | −367118.36234 | 9.7017 10.8285 | −0.501 | 2.6024 |
| Our DFT code | r2scan+rvv10 | 500 | Ba12Mg12Cd24Zn12O60 | 13.679 | 5 | −367118.16443 | 9.7293 10.8150 | −0.568 | 2.7551 |
| Our DFT code | r2scan+rvv10 | 500 | Ba12Mg12Cd24Zn12O60 | 13.679 | 5 | −367117.71424 | 9.8101 10.7947 | −0.316 | 2.5797 |
| Our DFT code | r2scan+rvv10 | 500 | Ba12Mg12Cd24Zn12O60 | 13.679 | 5 | −367117.55219 | 9.7674 10.7972 | −0.655 | 2.2243 |

Further known sources of error: the form of the fit or interpolation.
